# More states and competing phases in DFT: Sr6Eu3Mn2CoCl24

DFT here is VASP in r²SCAN+rVV10.

Eu2Cl5, as DFT relaxed it:
C2/c; a 15.251, b 6.393, c 7.241, α 90.0, β 98.0, γ 90.0
Eu 8f 0.113 0.275 0.586
Cl 8f 0.414 0.625 0.567
Cl 8f 0.282 0.079 0.680
Cl 4e 0.000 0.575 0.750
Eu has 8 Cl at 2.78–3.18 Å.

The relaxation of Eu2Cl5 on the coarser k-mesh, printed by the script:
step   energy/eV  volume/Å³  force/(eV/Å)  pressure/GPa  cycles
   1  -250.99513    356.561        0.0677        -0.651      38
   2  -251.01392    349.475        0.0626         0.173      25
   3  -251.01936     349.54        0.0094         0.058      25

VASP's OSZICAR for Eu2Cl5, on the final 6×5×5 k-mesh:
       N       E                     dE             d eps       ncg     rms          rms(c)
DAV:   1     0.167091967520E+04    0.16709E+04   -0.62663E+04 32864   0.171E+03
DAV:   2     0.173489599162E+03   -0.14974E+04   -0.13255E+04 34880   0.422E+02
DAV:   3    -0.221180531030E+03   -0.39467E+03   -0.35634E+03 37508   0.215E+02
DAV:   4    -0.266127292358E+03   -0.44947E+02   -0.43977E+02 49128   0.834E+01
DAV:   5    -0.267862266546E+03   -0.17350E+01   -0.17197E+01 55152   0.199E+01
DAV:   6    -0.267967893336E+03   -0.10563E+00   -0.10540E+00 63240   0.309E+00    0.711E+01
DAV:   7    -0.247295718210E+03    0.20672E+02   -0.23627E+01 43808   0.262E+01    0.537E+01
DAV:   8    -0.250956789123E+03   -0.36611E+01   -0.27573E+00 51472   0.743E+00    0.438E+01
DAV:   9    -0.250942442374E+03    0.14347E-01   -0.97859E-01 51008   0.547E+00    0.298E+01
DAV:  10    -0.250816424901E+03    0.12602E+00   -0.33994E-01 48856   0.298E+00    0.201E+01
DAV:  11    -0.251075649960E+03   -0.25923E+00   -0.33582E-01 49688   0.371E+00    0.632E+00
DAV:  12    -0.251079006211E+03   -0.33563E-02   -0.75586E-02 53032   0.195E+00    0.288E+00
DAV:  13    -0.251086618318E+03   -0.76121E-02   -0.23994E-02 62896   0.892E-01    0.216E+00
DAV:  14    -0.251078299810E+03    0.83185E-02   -0.15442E-02 55584   0.133E+00    0.193E+00
DAV:  15    -0.251045839895E+03    0.32460E-01   -0.37436E-02 51360   0.268E+00    0.121E+00
DAV:  16    -0.251060997622E+03   -0.15158E-01   -0.15155E-02 53208   0.124E+00    0.107E+00
DAV:  17    -0.251063369948E+03   -0.23723E-02   -0.32051E-03 59120   0.303E-01    0.897E-01
DAV:  18    -0.251067338908E+03   -0.39690E-02   -0.10818E-03 54984   0.453E-01    0.660E-01
DAV:  19    -0.251070613689E+03   -0.32748E-02   -0.34992E-03 51280   0.908E-01    0.299E-01
DAV:  20    -0.251071266270E+03   -0.65258E-03   -0.21255E-03 53648   0.408E-01    0.278E-01
DAV:  21    -0.251071393912E+03   -0.12764E-03   -0.27160E-04 52976   0.117E-01    0.205E-01
DAV:  22    -0.251071470204E+03   -0.76292E-04   -0.86547E-05 48832   0.123E-01    0.945E-02
DAV:  23    -0.251071497800E+03   -0.27595E-04   -0.66149E-05 47792   0.732E-02    0.103E-01
DAV:  24    -0.251071497246E+03    0.55405E-06   -0.24066E-05 39056   0.681E-02
   1 F= -.25107150E+03 E0= -.25101930E+03  d E =-.104394E+00  mag=    26.0000

EuCl3, as DFT relaxed it:
Pm; a 7.340, b 4.188, c 7.380, α 90.0, β 119.5, γ 90.0
Eu 1a 0.332 0.000 0.665
Eu 1b 0.669 0.500 0.330
Cl 1a 0.695 0.000 0.611
Cl 1a 0.390 0.000 0.090
Cl 1b 0.083 0.500 0.700
Cl 1b 0.302 0.500 0.388
Cl 1b 0.611 0.500 0.915
Cl 1a 0.918 0.000 0.300
Eu has 9 Cl at 2.86–2.95 Å.

The relaxation of EuCl3 on the coarser k-mesh, printed by the script:
step   energy/eV  volume/Å³  force/(eV/Å)  pressure/GPa  cycles
   1  -131.17022    201.583        0.0484        -0.925      32
   2  -131.18195    197.575        0.0403         0.099      21
   3  -131.18269    197.764        0.0126        -0.132      19
   4  -131.18301    197.522        0.0073         0.089      18
   5   -131.1829    197.717        0.0134         0.807      16
   6  -131.13077    204.185        0.2081        -0.841      33
   7  -131.17693      200.1        0.0388        -0.454      28
   8  -131.18027     199.22        0.0105         -0.26      19
   9   -131.1823    198.305        0.0085        -0.175      20
  10  -131.18291    197.519        0.0153         0.026      18

VASP's OSZICAR for EuCl3, on the final 6×4×4 k-mesh:
       N       E                     dE             d eps       ncg     rms          rms(c)
DAV:   1    -0.131183453741E+03   -0.13118E+03   -0.97345E-05 13219   0.468E-02    0.552E-02
DAV:   2    -0.131183447969E+03    0.57717E-05   -0.21175E-05 10962   0.547E-02    0.384E-02
DAV:   3    -0.131183447186E+03    0.78349E-06   -0.10224E-05  9026   0.379E-02    0.261E-02
DAV:   4    -0.131183447466E+03   -0.28001E-06   -0.15914E-06  6846   0.141E-02    0.213E-02
DAV:   5    -0.131183447605E+03   -0.13915E-06   -0.68737E-07  5861   0.655E-03
   1 F= -.13118345E+03 E0= -.13118342E+03  d E =-.452866E-04  mag=    12.0000

Co, as DFT relaxed it:
P-3m1; a 2.457, b 2.457, c 4.029, α 90.0, β 90.0, γ 120.0
Co 2d 0.667 0.333 0.256
Co has 12 neighbours at 2.42–2.51 Å.

The relaxation of Co on the coarser k-mesh, printed by the script:
step  energy/eV  volume/Å³  force/(eV/Å)  pressure/GPa  cycles
   1  -27.81678     21.295        0.2391        -2.082      22
   2  -27.81881     20.827        0.0246         2.269      15
   3  -27.82073     21.069        0.0284        -0.287      16
   4  -27.82099     21.049         0.004         0.699      12
   5  -27.82092     21.076         0.017        -0.494      15
   6  -27.82092     21.065        0.0054         0.102      15

VASP's OSZICAR for Co, on the final 15×15×8 k-mesh:
       N       E                     dE             d eps       ncg     rms          rms(c)
DAV:   1     0.540537866412E+03    0.54054E+03   -0.19951E+04 40168   0.375E+03
DAV:   2     0.594206024878E+01   -0.53460E+03   -0.49690E+03 46080   0.114E+03
DAV:   3    -0.408227807734E+02   -0.46765E+02   -0.46323E+02 48032   0.381E+02
DAV:   4    -0.422281607383E+02   -0.14054E+01   -0.14052E+01 38456   0.371E+01
DAV:   5    -0.422803213664E+02   -0.52161E-01   -0.52156E-01 38032   0.721E+00
DAV:   6    -0.422864155075E+02   -0.60941E-02   -0.60941E-02 38816   0.371E+00    0.219E+01
DAV:   7    -0.271108728011E+02    0.15176E+02   -0.10942E+01 31416   0.220E+02    0.553E+00
DAV:   8    -0.277000149229E+02   -0.58914E+00   -0.15323E+00 44648   0.162E+01    0.306E+00
DAV:   9    -0.277936857644E+02   -0.93671E-01   -0.11873E-01 48408   0.904E+00    0.134E+00
DAV:  10    -0.277926328438E+02    0.10529E-02   -0.93657E-02 38344   0.119E+01    0.762E-01
DAV:  11    -0.278053341684E+02   -0.12701E-01   -0.62707E-03 47528   0.251E+00    0.346E-01
DAV:  12    -0.278051409386E+02    0.19323E-03   -0.70504E-04 44904   0.143E+00    0.252E-01
DAV:  13    -0.278071666311E+02   -0.20257E-02   -0.35383E-03 47488   0.229E+00    0.102E-01
DAV:  14    -0.278075922423E+02   -0.42561E-03   -0.64902E-04 46744   0.655E-01    0.695E-02
DAV:  15    -0.278077957979E+02   -0.20356E-03   -0.10716E-03 48464   0.105E+00    0.602E-02
DAV:  16    -0.278078528050E+02   -0.57007E-04   -0.44038E-05 47808   0.167E-01    0.585E-02
DAV:  17    -0.278078650271E+02   -0.12222E-04   -0.12567E-04 47136   0.613E-01    0.124E-02
DAV:  18    -0.278078759624E+02   -0.10935E-04   -0.11066E-05 44240   0.127E-01    0.419E-03
DAV:  19    -0.278078757963E+02    0.16603E-06   -0.12380E-06 21128   0.485E-02
   1 F= -.27807876E+02 E0= -.27804492E+02  d E =-.676818E-02  mag=     3.4436

SrMnCl4, as DFT relaxed it:
Pca21; a 6.947, b 12.669, c 6.796, α 90.0, β 90.0, γ 90.0
Sr 4a 0.513 0.363 0.054
Mn 4a 0.099 0.113 0.941
Cl 4a 0.264 0.497 0.302
Cl 4a 0.669 0.231 0.366
Cl 4a 0.175 0.233 0.241
Cl 4a 0.388 0.018 0.105
Sr has 8 Cl at 2.91–3.14 Å; Mn has 6 Cl at 2.44–2.60 Å.

The relaxation of SrMnCl4 on the coarser k-mesh, printed by the script:
step   energy/eV  volume/Å³  force/(eV/Å)  pressure/GPa  cycles
   1  -288.54965    596.715        0.0911         0.173      26
   2   -288.5219    608.728        0.0949        -0.602      16
   3  -288.55837    598.084        0.0142         0.034      16

VASP's OSZICAR for SrMnCl4, on the final 4×4×2 k-mesh:
       N       E                     dE             d eps       ncg     rms          rms(c)
DAV:   1     0.362531994866E+04    0.36253E+04   -0.97292E+04 11544   0.174E+03
DAV:   2     0.382494733561E+03   -0.32428E+04   -0.30988E+04 16512   0.831E+02
DAV:   3    -0.258242534577E+03   -0.64074E+03   -0.59995E+03 18992   0.423E+02
DAV:   4    -0.358700845725E+03   -0.10046E+03   -0.96725E+02 19528   0.238E+02
DAV:   5    -0.368787642573E+03   -0.10087E+02   -0.96510E+01 19200   0.762E+01
DAV:   6    -0.370458198325E+03   -0.16706E+01   -0.16078E+01 19840   0.218E+01    0.329E+01
DAV:   7    -0.291174216593E+03    0.79284E+02   -0.70866E+01 17368   0.746E+01    0.121E+01
DAV:   8    -0.289768767338E+03    0.14054E+01   -0.12368E+01 18752   0.254E+01    0.113E+01
DAV:   9    -0.289051329773E+03    0.71744E+00   -0.23744E+00 18744   0.117E+01    0.933E+00
DAV:  10    -0.288516847547E+03    0.53448E+00   -0.23848E+00 18184   0.104E+01    0.357E+00
DAV:  11    -0.288598688646E+03   -0.81841E-01   -0.74218E-01 18168   0.494E+00    0.268E+00
DAV:  12    -0.288601353823E+03   -0.26652E-02   -0.49247E-02 18456   0.211E+00    0.232E+00
DAV:  13    -0.288595912317E+03    0.54415E-02   -0.61782E-02 17704   0.235E+00    0.707E-01
DAV:  14    -0.288596031505E+03   -0.11919E-03   -0.21780E-02 17880   0.929E-01    0.384E-01
DAV:  15    -0.288595313690E+03    0.71781E-03   -0.54046E-03 18552   0.668E-01    0.213E-01
DAV:  16    -0.288591441384E+03    0.38723E-02   -0.32880E-03 17424   0.566E-01    0.187E-01
DAV:  17    -0.288590566436E+03    0.87495E-03   -0.35912E-03 17904   0.342E-01    0.139E-01
DAV:  18    -0.288590062716E+03    0.50372E-03   -0.85263E-04 18328   0.357E-01    0.612E-02
DAV:  19    -0.288589880639E+03    0.18208E-03   -0.43542E-04 16072   0.168E-01    0.536E-02
DAV:  20    -0.288590036148E+03   -0.15551E-03   -0.38996E-04 17392   0.787E-02    0.531E-02
DAV:  21    -0.288590075840E+03   -0.39693E-04   -0.83765E-06  9096   0.450E-02    0.420E-02
DAV:  22    -0.288590103345E+03   -0.27504E-04   -0.11761E-04 14552   0.553E-02    0.113E-02
DAV:  23    -0.288590104400E+03   -0.10551E-05   -0.65144E-06  8520   0.418E-02
   1 F= -.28859010E+03 E0= -.28859010E+03  d E =-.117353E-34  mag=    20.0000

SrMn5Cl12, as DFT relaxed it:
C2/m; a 6.540, b 11.328, c 11.799, α 90.0, β 100.7, γ 90.0
Sr 2a 0.000 0.000 0.000
Mn 2d 0.500 0.000 0.500
Mn 4h 0.500 0.667 0.500
Mn 4g 0.500 0.167 0.000
Cl 4i 0.126 0.000 0.383
Cl 4i 0.330 0.000 0.874
Cl 8j 0.772 0.186 0.874
Cl 8j 0.371 0.834 0.615
Sr has 6 Cl at 2.84 Å; Mn has 6 Cl at 2.53–2.58 Å.

The relaxation of SrMn5Cl12 on the coarser k-mesh, printed by the script:
step   energy/eV  volume/Å³  force/(eV/Å)  pressure/GPa  cycles
   1  -201.31252    495.202         0.032        -0.824      26
   2    -201.369     485.32        0.0418        -0.761      15
   3  -201.41957    476.135        0.0477        -0.691      17
   4  -201.46812    466.793         0.048        -0.634      15
   5  -201.51104    457.195         0.041        -0.494      17
   6  -201.54632    446.545        0.0274         -0.25      18
   7  -201.56858    436.885        0.0247         0.063      14
   8  -201.58563    430.762        0.0379         0.295      14
   9    -201.603     425.04        0.0579         0.512      12
  10  -201.61223    419.185        0.0642         0.858      16
  11  -201.61871    421.189        0.0507         0.769      15
  12  -201.62748    423.041        0.0406         0.669      15
  13  -201.64009    428.949        0.0238         0.235      24
  14  -201.64133    429.059        0.0089         0.155      14
  15  -201.64137    429.454        0.0058         0.064      17

VASP's OSZICAR for SrMn5Cl12, on the final 4×4×2 k-mesh:
       N       E                     dE             d eps       ncg     rms          rms(c)
DAV:   1     0.323009650250E+04    0.32301E+04   -0.79964E+04  8016   0.185E+03
DAV:   2     0.406142226022E+03   -0.28240E+04   -0.26812E+04 10268   0.909E+02
DAV:   3    -0.152557467762E+03   -0.55870E+03   -0.51095E+03 12440   0.491E+02
DAV:   4    -0.251218475641E+03   -0.98661E+02   -0.92595E+02 12768   0.283E+02
DAV:   5    -0.261657574684E+03   -0.10439E+02   -0.99051E+01 11784   0.112E+02
DAV:   6    -0.263444956039E+03   -0.17874E+01   -0.17372E+01 12904   0.267E+01    0.291E+01
DAV:   7    -0.203627283150E+03    0.59818E+02   -0.52204E+01  9784   0.899E+01    0.107E+01
DAV:   8    -0.202024116055E+03    0.16032E+01   -0.13043E+01 12248   0.351E+01    0.902E+00
DAV:   9    -0.201748412064E+03    0.27570E+00   -0.18423E+00 12112   0.131E+01    0.710E+00
DAV:  10    -0.201621179148E+03    0.12723E+00   -0.67360E-01 11976   0.700E+00    0.436E+00
DAV:  11    -0.201632845474E+03   -0.11666E-01   -0.28852E-01 11344   0.547E+00    0.245E+00
DAV:  12    -0.201646359819E+03   -0.13514E-01   -0.95294E-02 10384   0.614E+00    0.136E+00
DAV:  13    -0.201647075107E+03   -0.71529E-03   -0.33266E-02 11768   0.215E+00    0.643E-01
DAV:  14    -0.201646838666E+03    0.23644E-03   -0.15791E-02 11640   0.136E+00    0.377E-01
DAV:  15    -0.201645770876E+03    0.10678E-02   -0.97104E-04 11792   0.511E-01    0.253E-01
DAV:  16    -0.201642910169E+03    0.28607E-02   -0.15141E-03 11600   0.104E+00    0.106E-01
DAV:  17    -0.201641651616E+03    0.12586E-02   -0.20542E-03 11568   0.570E-01    0.146E-01
DAV:  18    -0.201641234560E+03    0.41706E-03   -0.10886E-03 11232   0.363E-01    0.855E-02
DAV:  19    -0.201640857518E+03    0.37704E-03   -0.31727E-04 11312   0.382E-01    0.688E-02
DAV:  20    -0.201640995038E+03   -0.13752E-03   -0.77403E-04 10408   0.230E-01    0.376E-02
DAV:  21    -0.201641214664E+03   -0.21963E-03   -0.19462E-04 10512   0.988E-02    0.490E-02
DAV:  22    -0.201641199901E+03    0.14763E-04   -0.59094E-06  5744   0.425E-02    0.368E-02
DAV:  23    -0.201641199738E+03    0.16352E-06   -0.11274E-05  5840   0.395E-02
   1 F= -.20164120E+03 E0= -.20164120E+03  d E =-.779364E-17  mag=    25.0000

Sr2MnCl6, as DFT relaxed it:
P21/c; a 6.443, b 7.555, c 11.116, α 90.0, β 123.9, γ 90.0
Sr 4e 0.784 0.109 0.245
Mn 2d 0.500 0.000 0.500
Cl 4e 0.360 0.530 0.744
Cl 4e 0.714 0.802 0.056
Cl 4e 0.117 0.833 0.444
Sr has 8 Cl at 2.90–3.18 Å; Mn has 6 Cl at 2.47–2.56 Å.

The relaxation of Sr2MnCl6 on the coarser k-mesh, printed by the script:
step   energy/eV  volume/Å³  force/(eV/Å)  pressure/GPa  cycles
   1  -224.06003    464.344        0.0201        -0.766      21
   2  -224.09694    455.114        0.0201        -0.216      17
   3  -224.10728    449.288        0.0102         0.121      16

VASP's OSZICAR for Sr2MnCl6, on the final 4×3×3 k-mesh:
       N       E                     dE             d eps       ncg     rms          rms(c)
DAV:   1     0.184468119246E+04    0.18447E+04   -0.76505E+04  7904   0.170E+03
DAV:   2    -0.126101045273E+02   -0.18573E+04   -0.17583E+04 10132   0.669E+02
DAV:   3    -0.270294784928E+03   -0.25768E+03   -0.25257E+03 10272   0.285E+02
DAV:   4    -0.282500567720E+03   -0.12206E+02   -0.12107E+02 10312   0.529E+01
DAV:   5    -0.283095838185E+03   -0.59527E+00   -0.59042E+00 10104   0.138E+01
DAV:   6    -0.283145454557E+03   -0.49616E-01   -0.49237E-01  9728   0.278E+00    0.235E+01
DAV:   7    -0.226398152944E+03    0.56747E+02   -0.31185E+01  9456   0.574E+01    0.986E+00
DAV:   8    -0.224795231560E+03    0.16029E+01   -0.49652E+00 10048   0.219E+01    0.121E+01
DAV:   9    -0.224547166052E+03    0.24807E+00   -0.59364E-01  9864   0.547E+00    0.103E+01
DAV:  10    -0.224081103191E+03    0.46606E+00   -0.10788E+00  9640   0.817E+00    0.546E+00
DAV:  11    -0.224057700608E+03    0.23403E-01   -0.93450E-01  9384   0.438E+00    0.259E+00
DAV:  12    -0.224077896496E+03   -0.20196E-01   -0.63723E-02  9888   0.203E+00    0.237E+00
DAV:  13    -0.224091683479E+03   -0.13787E-01   -0.12311E-02  9800   0.108E+00    0.181E+00
DAV:  14    -0.224104901629E+03   -0.13218E-01   -0.43692E-02  8624   0.326E+00    0.106E+00
DAV:  15    -0.224106928016E+03   -0.20264E-02   -0.41004E-03  9912   0.362E-01    0.468E-01
DAV:  16    -0.224107462645E+03   -0.53463E-03   -0.18885E-03  9136   0.593E-01    0.352E-01
DAV:  17    -0.224107505843E+03   -0.43198E-04   -0.50531E-04  9976   0.216E-01    0.501E-01
DAV:  18    -0.224107503319E+03    0.25242E-05   -0.16617E-04  8104   0.572E-02    0.228E-01
DAV:  19    -0.224107489373E+03    0.13946E-04   -0.19593E-04  8480   0.544E-02    0.310E-02
DAV:  20    -0.224107483323E+03    0.60496E-05   -0.69809E-06  4648   0.265E-02    0.128E-02
DAV:  21    -0.224107496948E+03   -0.13624E-04   -0.19505E-06  4264   0.282E-02    0.826E-03
DAV:  22    -0.224107498636E+03   -0.16883E-05   -0.16377E-06  4080   0.243E-02
   1 F= -.22410750E+03 E0= -.22410750E+03  d E =-.114299E-55  mag=    10.0000
